# Searches of neighbouring compositions: Cs15Na3Nb2V2AsPO24

DFT here is VASP in r²SCAN+rVV10. “The potential” is a learned interatomic potential.

Cs5NaNb2O8, as DFT relaxed it:
C2/m; a 12.289, b 12.401, c 9.305, α 90.0, β 91.7, γ 90.0
Cs 4i 0.493 0.000 0.746
Cs 8j 0.254 0.756 0.750
Cs 4i 0.802 0.000 0.519
Cs 4g 0.500 0.298 0.000
Na 4i 0.986 0.000 0.244
Nb 4h 0.500 0.244 0.500
Nb 4i 0.743 0.000 0.000
O 4i 0.804 0.000 0.185
O 8j 0.622 0.156 0.505
O 8j 0.500 0.330 0.336
O 8j 0.345 0.879 0.022
O 4i 0.851 0.000 0.865
Cs has 6 to 9 O at 2.93–3.73 Å; Na has 4 O at 2.28 Å; Nb has 4 O at 1.85–1.86 Å.

The relaxation of Cs5NaNb2O8 on the coarser k-mesh, printed by the script:
step   energy/eV  volume/Å³  force/(eV/Å)  pressure/GPa  cycles
   1  -543.01198    710.082        0.1409         0.205      11
   2   -542.9862    695.975        0.1438         0.937      13
   3   -543.0208    708.649        0.0144         0.037      18

VASP's OSZICAR for Cs5NaNb2O8, on the final 3×3×3 k-mesh:
       N       E                     dE             d eps       ncg     rms          rms(c)
DAV:   1    -0.543189497533E+03   -0.54319E+03   -0.96272E+00  4224   0.145E+01    0.390E+01
DAV:   2    -0.543057689904E+03    0.13181E+00   -0.54060E-01  4968   0.608E+00    0.186E+01
DAV:   3    -0.543023672810E+03    0.34017E-01   -0.30708E-01  4584   0.179E+00    0.602E+00
DAV:   4    -0.543020618494E+03    0.30543E-02   -0.52240E-02  4664   0.127E+00    0.151E+00
DAV:   5    -0.543020281543E+03    0.33695E-03   -0.54782E-03  4960   0.331E-01    0.103E+00
DAV:   6    -0.543020011300E+03    0.27024E-03   -0.26324E-03  5080   0.278E-01    0.148E-01
DAV:   7    -0.543019839773E+03    0.17153E-03   -0.11355E-03  5336   0.250E-01    0.156E-01
DAV:   8    -0.543019852945E+03   -0.13173E-04   -0.17289E-04  4168   0.416E-02    0.442E-02
DAV:   9    -0.543019847488E+03    0.54573E-05   -0.83038E-06  2896   0.252E-02
   1 F= -.54301985E+03 E0= -.54301985E+03  d E =-.189409E-47

Cs5NaV2O8, as DFT relaxed it:
Ibam; a 8.407, b 16.802, c 9.257, α 90.0, β 90.0, γ 90.0
Cs 8g 0.000 0.755 0.250
Cs 4a 0.000 0.000 0.750
Cs 8j 0.304 0.901 0.500
Na 4b 0.500 0.000 0.250
V 8j 0.245 0.871 0.000
O 8j 0.954 0.890 0.500
O 16k 0.330 0.911 0.847
O 8j 0.771 0.730 0.000
Cs has 8 O at 2.94–3.47 Å; Na has 4 O at 2.25 Å; V has 4 O at 1.71–1.72 Å.

The relaxation of Cs5NaV2O8 on the coarser k-mesh, printed by the script:
step   energy/eV  volume/Å³  force/(eV/Å)  pressure/GPa  cycles
   1  -502.14591    654.337        0.2437        -0.308      10
   2  -502.11595    641.336        0.2409         0.496      12
   3  -502.15514    653.798        0.0159         0.008      16

VASP's OSZICAR for Cs5NaV2O8, on the final 3×3×3 k-mesh:
       N       E                     dE             d eps       ncg     rms          rms(c)
DAV:   1    -0.503234907482E+03   -0.50323E+03   -0.80926E+00  4496   0.286E+01    0.827E+00
DAV:   2    -0.503136317097E+03    0.98590E-01   -0.47392E+00  4800   0.329E+01    0.859E+00
DAV:   3    -0.502145097867E+03    0.99122E+00   -0.12750E+00  4576   0.203E+01    0.305E+00
DAV:   4    -0.502159224832E+03   -0.14127E-01   -0.19250E-01  4976   0.257E+00    0.215E+00
DAV:   5    -0.502158732200E+03    0.49263E-03   -0.38805E-02  4936   0.143E+00    0.808E-01
DAV:   6    -0.502156331088E+03    0.24011E-02   -0.65917E-03  4752   0.795E-01    0.263E-01
DAV:   7    -0.502156019506E+03    0.31158E-03   -0.19587E-03  4928   0.294E-01    0.125E-01
DAV:   8    -0.502156026634E+03   -0.71276E-05   -0.16941E-04  4152   0.914E-02    0.574E-02
DAV:   9    -0.502156023269E+03    0.33646E-05   -0.11678E-05  2496   0.398E-02
   1 F= -.50215602E+03 E0= -.50215602E+03  d E =-.177287E-15

Cs5NaAs2O8, as DFT relaxed it:
Ibam; a 8.383, b 16.808, c 9.287, α 90.0, β 90.0, γ 90.0
Cs 4b 0.500 0.000 0.750
Cs 8g 0.000 0.741 0.750
Cs 8j 0.802 0.899 0.500
Na 4a 0.000 0.000 0.250
As 8j 0.253 0.872 0.500
O 16k 0.666 0.589 0.650
O 8j 0.451 0.892 0.500
O 8j 0.230 0.771 0.500
Cs has 6 or 8 O at 2.91–3.36 Å; Na has 4 O at 2.24 Å; As has 4 O at 1.70–1.71 Å.

The relaxation of Cs5NaAs2O8 on the coarser k-mesh, printed by the script:
step   energy/eV  volume/Å³  force/(eV/Å)  pressure/GPa  cycles
   1  -479.97788    652.069          0.34         0.713      10
   2  -479.95749    665.197        0.3407        -0.023      14
   3  -480.00441    654.119        0.0433          0.08      12
   4  -480.00184    654.281        0.0359        -0.041      13

VASP's OSZICAR for Cs5NaAs2O8, on the final 3×3×3 k-mesh:
       N       E                     dE             d eps       ncg     rms          rms(c)
DAV:   1    -0.480025606980E+03   -0.48003E+03   -0.66228E+00  3312   0.140E+01    0.443E+00
DAV:   2    -0.480020028616E+03    0.55784E-02   -0.44388E-01  3456   0.317E+00    0.284E+00
DAV:   3    -0.480010484874E+03    0.95437E-02   -0.17578E-01  4168   0.183E+00    0.860E-01
DAV:   4    -0.480005131979E+03    0.53529E-02   -0.45419E-02  3952   0.103E+00    0.641E-01
DAV:   5    -0.480006685463E+03   -0.15535E-02   -0.16210E-02  4368   0.521E-01    0.362E-01
DAV:   6    -0.480005236271E+03    0.14492E-02   -0.75718E-03  4360   0.411E-01    0.130E-01
DAV:   7    -0.480005299630E+03   -0.63360E-04   -0.35882E-04  3352   0.561E-02    0.694E-02
DAV:   8    -0.480005303732E+03   -0.41015E-05   -0.17417E-05  2408   0.324E-02
   1 F= -.48000530E+03 E0= -.48000530E+03  d E =-.124065E-35

Cs5NaP2O8, as DFT relaxed it:
P42/mcm; a 8.171, b 8.171, c 9.232, α 90.0, β 90.0, γ 90.0
Cs 4e 0.500 0.000 0.250
Cs 2b 0.000 0.000 0.750
Cs 4j 0.299 0.299 0.500
Na 2d 0.500 0.500 0.750
P 4i 0.752 0.248 0.500
O 8o 0.327 0.327 0.863
O 8n 0.722 0.939 0.000
Cs has 8 or 12 O at 2.95–3.92 Å; Na has 4 O at 2.26 Å; P has 4 O at 1.54–1.56 Å.

The relaxation of Cs5NaP2O8 on the coarser k-mesh, printed by the script:
step   energy/eV  volume/Å³  force/(eV/Å)  pressure/GPa  cycles
   1   -474.3525    613.976        0.1552          0.39      11
   2  -474.33248    626.337        0.1515         -0.46      11
   3    -474.359    616.364        0.0055        -0.018      11

VASP's OSZICAR for Cs5NaP2O8, on the final 3×3×3 k-mesh:
       N       E                     dE             d eps       ncg     rms          rms(c)
DAV:   1    -0.474445722372E+03   -0.47445E+03   -0.77733E+00  2288   0.137E+01    0.514E+00
DAV:   2    -0.474375517940E+03    0.70204E-01   -0.65982E-01  2544   0.380E+00    0.336E+00
DAV:   3    -0.474364606853E+03    0.10911E-01   -0.16509E-01  2824   0.150E+00    0.233E+00
DAV:   4    -0.474372111310E+03   -0.75045E-02   -0.10628E-01  2680   0.153E+00    0.979E-01
DAV:   5    -0.474363950906E+03    0.81604E-02   -0.15036E-02  2680   0.588E-01    0.356E-01
DAV:   6    -0.474362586445E+03    0.13645E-02   -0.16515E-02  2720   0.466E-01    0.115E-01
DAV:   7    -0.474362614338E+03   -0.27892E-04   -0.11260E-03  2392   0.142E-01    0.488E-02
DAV:   8    -0.474362621969E+03   -0.76310E-05   -0.15305E-04  2696   0.527E-02    0.211E-02
DAV:   9    -0.474362615165E+03    0.68041E-05   -0.14669E-05  1536   0.167E-02
   1 F= -.47436262E+03 E0= -.47436262E+03  d E =-.602448E-18

Cs2O, as DFT relaxed it:
R-3m; a 4.134, b 4.134, c 19.452, α 90.0, β 90.0, γ 120.0
Cs 6c 0.000 0.000 0.745
O 3a 0.000 0.000 0.000
Cs has 3 O at 2.83 Å.

The relaxation of Cs2O on the coarser k-mesh, printed by the script:
step  energy/eV  volume/Å³  force/(eV/Å)  pressure/GPa  cycles
   1  -61.83875     99.071        0.0314        -0.275       9
   2  -61.84162     97.102        0.0421        -0.003      12
   3  -61.84234     95.984        0.0007         0.033      11

VASP's OSZICAR for Cs2O, on the final 7×7×4 k-mesh:
       N       E                     dE             d eps       ncg     rms          rms(c)
DAV:   1    -0.618474477914E+02   -0.61847E+02   -0.77747E-01  3944   0.591E+00    0.261E+00
DAV:   2    -0.618442163433E+02    0.32314E-02   -0.16391E-02  5488   0.880E-01    0.196E+00
DAV:   3    -0.618435099749E+02    0.70637E-03   -0.12032E-02  4440   0.685E-01    0.852E-01
DAV:   4    -0.618429582186E+02    0.55176E-03   -0.14517E-03  4792   0.258E-01    0.283E-01
DAV:   5    -0.618429621717E+02   -0.39531E-05   -0.50500E-05  5520   0.413E-02    0.244E-01
DAV:   6    -0.618429696115E+02   -0.74398E-05   -0.41981E-05  4712   0.321E-02    0.772E-02
DAV:   7    -0.618429709347E+02   -0.13232E-05   -0.13767E-05  4864   0.219E-02    0.839E-03
DAV:   8    -0.618429697952E+02    0.11394E-05   -0.47320E-07  4064   0.554E-03    0.157E-03
DAV:   9    -0.618429698198E+02   -0.24594E-07   -0.24499E-07  3960   0.345E-03
   1 F= -.61842970E+02 E0= -.61842970E+02  d E =-.591891E-19

Cs4V2O7, as DFT relaxed it:
C2/m; a 10.997, b 6.663, c 7.761, α 90.0, β 104.5, γ 90.0
Cs 4i 0.329 0.000 0.298
Cs 2c 0.000 0.000 0.500
Cs 2a 0.000 0.000 0.000
V 4i 0.368 0.000 0.804
O 4i 0.229 0.000 0.859
O 8j 0.381 0.206 0.684
O 2b 0.500 0.000 0.000
Cs has 6 to 10 O at 2.92–3.55 Å; V has 4 O at 1.68–1.82 Å.

The relaxation of Cs4V2O7 on the coarser k-mesh, printed by the script:
step   energy/eV  volume/Å³  force/(eV/Å)  pressure/GPa  cycles
   1  -209.71715    284.611        0.4181        -1.663      10
   2  -209.74334    278.955        0.4102        -1.063      13
   3  -209.76505    274.855        0.0327         0.021      12
   4  -209.76523    275.292        0.0103         0.016      13

VASP's OSZICAR for Cs4V2O7, on the final 4×4×3 k-mesh:
       N       E                     dE             d eps       ncg     rms          rms(c)
DAV:   1    -0.210756582662E+03   -0.21076E+03   -0.45922E+00  4448   0.353E+01    0.756E+00
DAV:   2    -0.210808223505E+03   -0.51641E-01   -0.47816E+00  4400   0.480E+01    0.897E+00
DAV:   3    -0.209754514134E+03    0.10537E+01   -0.15574E+00  4384   0.328E+01    0.177E+00
DAV:   4    -0.209765236251E+03   -0.10722E-01   -0.23506E-01  4392   0.342E+00    0.843E-01
DAV:   5    -0.209766194189E+03   -0.95794E-03   -0.12435E-02  4568   0.139E+00    0.280E-01
DAV:   6    -0.209765263845E+03    0.93034E-03   -0.23703E-03  4472   0.925E-01    0.111E-01
DAV:   7    -0.209765327543E+03   -0.63698E-04   -0.44743E-04  4504   0.172E-01    0.102E-01
DAV:   8    -0.209765321346E+03    0.61969E-05   -0.23162E-05  3328   0.473E-02    0.924E-02
DAV:   9    -0.209765298720E+03    0.22626E-04   -0.54626E-05  3936   0.134E-01    0.284E-02
DAV:  10    -0.209765288793E+03    0.99274E-05   -0.10692E-05  2568   0.769E-02    0.850E-03
DAV:  11    -0.209765288465E+03    0.32783E-06   -0.15260E-05  3144   0.293E-02
   1 F= -.20976529E+03 E0= -.20976529E+03  d E =-.100340E-22

CsNbO3, as DFT relaxed it:
P21/c; a 5.116, b 15.921, c 9.132, α 90.0, β 93.3, γ 90.0
Cs 4e 0.115 0.393 0.986
Cs 4e 0.592 0.242 0.203
Nb 4e 0.529 0.502 0.313
Nb 4e 0.040 0.395 0.446
O 4e 0.249 0.400 0.633
O 4e 0.939 0.288 0.455
O 4e 0.824 0.435 0.263
O 4e 0.749 0.465 0.540
O 4e 0.332 0.109 0.825
O 4e 0.390 0.955 0.647
Cs has 6 or 7 O at 2.91–3.43 Å; Nb has 5 O at 1.78–2.08 Å, not counting any longer bonds.

The relaxation of CsNbO3 on the coarser k-mesh, printed by the script:
step   energy/eV  volume/Å³  force/(eV/Å)  pressure/GPa  cycles
   1  -666.95225    754.137        0.0495        -0.543      11
   2  -666.97466    739.143        0.0486         0.326      13
   3  -666.98252    742.656        0.0182         0.007      13

VASP's OSZICAR for CsNbO3, on the final 5×3×2 k-mesh:
       N       E                     dE             d eps       ncg     rms          rms(c)
DAV:   1    -0.667514466140E+03   -0.66751E+03   -0.12780E+01  9176   0.144E+01    0.443E+01
DAV:   2    -0.667008093679E+03    0.50637E+00   -0.23267E+00 10592   0.776E+00    0.186E+01
DAV:   3    -0.667005898219E+03    0.21955E-02   -0.40534E-01 10344   0.348E+00    0.176E+00
DAV:   4    -0.666982713914E+03    0.23184E-01   -0.82173E-02 10336   0.190E+00    0.216E+00
DAV:   5    -0.666984247536E+03   -0.15336E-02   -0.15225E-02 10152   0.501E-01    0.990E-01
DAV:   6    -0.666984425678E+03   -0.17814E-03   -0.43103E-03 10472   0.393E-01    0.219E-01
DAV:   7    -0.666984125728E+03    0.29995E-03   -0.13689E-03 10736   0.222E-01    0.140E-01
DAV:   8    -0.666984113733E+03    0.11996E-04   -0.20821E-04  8944   0.633E-02    0.167E-01
DAV:   9    -0.666984112598E+03    0.11344E-05   -0.11076E-05  5456   0.190E-02
   1 F= -.66698411E+03 E0= -.66698411E+03  d E =-.100835E-12

Cs5NbO5, as DFT relaxed it:
C2/c; a 7.633, b 12.086, c 11.851, α 90.0, β 104.8, γ 90.0
Cs 8f 0.371 0.894 0.908
Cs 8f 0.622 0.636 0.057
Cs 4e 0.500 0.581 0.750
Nb 4e 0.500 0.147 0.750
O 4e 0.500 0.694 0.250
O 8f 0.689 0.932 0.357
O 8f 0.356 0.147 0.871
Cs has 4 or 5 O at 2.75–3.38 Å; Nb has 5 O at 1.92–2.02 Å.

The relaxation of Cs5NbO5 on the coarser k-mesh, printed by the script:
step   energy/eV  volume/Å³  force/(eV/Å)  pressure/GPa  cycles
   1  -417.37994    545.088        0.1033        -0.695      10
   2   -417.4269    534.257        0.1011        -0.142      15
   3  -417.46668    528.564        0.0495         0.062      13
   4  -417.47021    528.425        0.0098         0.066      11

VASP's OSZICAR for Cs5NbO5, on the final 4×4×2 k-mesh:
       N       E                     dE             d eps       ncg     rms          rms(c)
DAV:   1    -0.418245053899E+03   -0.41825E+03   -0.12558E+01  4664   0.146E+01    0.271E+01
DAV:   2    -0.417539591041E+03    0.70546E+00   -0.40905E+00  5008   0.132E+01    0.135E+01
DAV:   3    -0.417506665678E+03    0.32925E-01   -0.56962E-01  4936   0.467E+00    0.278E+00
DAV:   4    -0.417491411374E+03    0.15254E-01   -0.92116E-02  4700   0.201E+00    0.235E+00
DAV:   5    -0.417493601839E+03   -0.21905E-02   -0.22732E-02  5048   0.593E-01    0.864E-01
DAV:   6    -0.417492769402E+03    0.83244E-03   -0.91875E-03  5152   0.630E-01    0.286E-01
DAV:   7    -0.417492530154E+03    0.23925E-03   -0.16240E-03  4744   0.226E-01    0.840E-02
DAV:   8    -0.417492538922E+03   -0.87683E-05   -0.50921E-04  4756   0.845E-02    0.558E-02
DAV:   9    -0.417492550010E+03   -0.11088E-04   -0.74915E-05  3960   0.564E-02    0.604E-02
DAV:  10    -0.417492545124E+03    0.48860E-05   -0.13275E-05  3040   0.278E-02
   1 F= -.41749255E+03 E0= -.41749255E+03  d E =-.608607E-11

Na3PO4, as DFT relaxed it:
P-421c; a 10.739, b 10.739, c 6.620, α 90.0, β 90.0, γ 90.0
Na 8e 0.261 0.715 0.545
Na 2a 0.000 0.000 0.000
Na 2b 0.000 0.000 0.500
Na 4d 0.000 0.500 0.053
Na 8e 0.744 0.035 0.684
P 8e 0.515 0.765 0.727
O 8e 0.623 0.896 0.201
O 8e 0.393 0.809 0.829
O 8e 0.832 0.919 0.363
O 8e 0.792 0.013 0.019
Na has 4 to 7 O at 2.19–2.64 Å; P has 4 O at 1.54–1.55 Å.

The relaxation of Na3PO4 on the coarser k-mesh, printed by the script:
step   energy/eV  volume/Å³  force/(eV/Å)  pressure/GPa  cycles
   1  -488.72243    786.457        0.0904        -1.203      12
   2  -488.82991    775.249         0.089        -0.557      10
   3  -488.89919    768.199        0.0708        -0.314      12
   4  -488.91042    760.975        0.0355          0.32       9
   5  -488.91264    763.467        0.0253        -0.027      12

VASP's OSZICAR for Na3PO4, on the final 4×2×2 k-mesh:
       N       E                     dE             d eps       ncg     rms          rms(c)
DAV:   1    -0.489061831157E+03   -0.48906E+03   -0.10267E+01  5865   0.148E+01    0.338E+00
DAV:   2    -0.488943180869E+03    0.11865E+00   -0.80893E-01  6870   0.382E+00    0.241E+00
DAV:   3    -0.488926888338E+03    0.16293E-01   -0.27075E-01  7545   0.184E+00    0.127E+00
DAV:   4    -0.488921116007E+03    0.57723E-02   -0.56929E-02  7140   0.992E-01    0.600E-01
DAV:   5    -0.488916070232E+03    0.50458E-02   -0.44280E-03  6480   0.231E-01    0.154E-01
DAV:   6    -0.488916502864E+03   -0.43263E-03   -0.19242E-03  7710   0.199E-01    0.943E-02
DAV:   7    -0.488916332279E+03    0.17058E-03   -0.99155E-05  5025   0.399E-02    0.534E-02
DAV:   8    -0.488916290956E+03    0.41323E-04   -0.12266E-05  3450   0.205E-02    0.190E-02
DAV:   9    -0.488916260326E+03    0.30631E-04   -0.82803E-06  3240   0.158E-02    0.266E-03
DAV:  10    -0.488916255560E+03    0.47653E-05   -0.38217E-06  3240   0.105E-02
   1 F= -.48891626E+03 E0= -.48891626E+03  d E =-.100536E-19

Na3NbO4, as DFT relaxed it:
C2/m; a 11.013, b 12.874, c 5.674, α 90.0, β 109.3, γ 90.0
Na 4e 0.250 0.750 0.000
Na 4h 0.500 0.759 0.500
Na 2c 0.000 0.000 0.500
Na 8j 0.753 0.127 0.479
Na 4g 0.500 0.124 0.000
Na 2d 0.500 0.000 0.500
Nb 4i 0.262 0.000 0.029
Nb 4g 0.500 0.634 0.000
O 8j 0.355 0.891 0.232
O 8j 0.880 0.112 0.194
O 4i 0.653 0.000 0.209
O 8j 0.395 0.730 0.774
O 4i 0.887 0.000 0.800
Na has 6 O at 2.26–2.72 Å; Nb has 6 O at 1.88–2.21 Å.

The relaxation of Na3NbO4 on the coarser k-mesh, printed by the script:
step   energy/eV  volume/Å³  force/(eV/Å)  pressure/GPa  cycles
   1  -315.04411    386.419           0.1          -1.3      13
   2  -315.07343    378.742        0.0961         0.276      10
   3  -315.07822     379.63         0.025         0.118      19

VASP's OSZICAR for Na3NbO4, on the final 5×3×3 k-mesh:
       N       E                     dE             d eps       ncg     rms          rms(c)
DAV:   1    -0.315264671481E+03   -0.31526E+03   -0.66460E+00  5944   0.153E+01    0.312E+01
DAV:   2    -0.315093043478E+03    0.17163E+00   -0.51956E-01  6824   0.587E+00    0.156E+01
DAV:   3    -0.315090135651E+03    0.29078E-02   -0.18583E-01  7584   0.282E+00    0.622E+00
DAV:   4    -0.315081998431E+03    0.81372E-02   -0.31019E-02  7472   0.129E+00    0.215E+00
DAV:   5    -0.315081716090E+03    0.28234E-03   -0.54472E-03  7492   0.348E-01    0.383E-01
DAV:   6    -0.315080083238E+03    0.16329E-02   -0.17949E-03  7368   0.318E-01    0.597E-01
DAV:   7    -0.315079946969E+03    0.13627E-03   -0.21635E-04  7104   0.150E-01    0.556E-02
DAV:   8    -0.315079800023E+03    0.14695E-03   -0.59217E-05  6152   0.320E-02    0.417E-02
DAV:   9    -0.315079746677E+03    0.53346E-04   -0.80814E-06  3456   0.324E-02    0.142E-02
DAV:  10    -0.315079731929E+03    0.14748E-04   -0.43669E-06  3304   0.127E-02    0.885E-03
DAV:  11    -0.315079725876E+03    0.60528E-05   -0.16164E-06  3072   0.924E-03
   1 F= -.31507973E+03 E0= -.31507973E+03  d E =-.320630E-24

The lowest states of the two searches for Cs3NbO4, in the potential:
group  atoms  Å³/atom  meV/atom
Pnma      32    24.12       0.0
P21/c     32    24.13       0.0
P21/c     32    24.57       1.6
P21/c     32    24.57       1.6
P-1       16    24.31       1.7
P-1       16    24.31       1.7
P1        48    24.33       2.0
P1        48    24.37       2.6
P1        48    24.56       2.7
Cc        48    24.55       2.7
P1        48    24.51       2.9
P-1       48    24.51       2.9

The lowest of them:
Pnma; a 8.660, b 9.273, c 9.613, α 90.0, β 90.0, γ 90.0
Cs 8d 0.532 0.518 0.727
Cs 4c 0.816 0.750 0.493
Nb 4c 0.227 0.250 0.015
O 8d 0.824 0.416 0.547
O 4c 0.476 0.750 0.455
O 4c 0.770 0.750 0.791
Cs has 4 or 7 O at 2.90–3.42 Å; Nb has 4 O at 1.85–1.86 Å.

The lowest of them:
P21/m; a 6.152, b 6.265, c 8.480, α 90.0, β 93.0, γ 90.0
Cs 2e 0.301 0.750 0.012
Cs 2e 0.179 0.250 0.686
Na 2e 0.362 0.750 0.520
Nb 2e 0.789 0.750 0.746
O 4f 0.364 0.014 0.329
O 2e 0.801 0.750 0.964
O 2e 0.931 0.250 0.325
Cs has 6 or 7 O at 2.97–3.35 Å; Na has 5 O at 2.28–2.54 Å; Nb has 4 O at 1.85 Å.

The lowest states of the two searches for CsNa2NbO4, in the potential:
group  atoms  Å³/atom  meV/atom
P3121     24    18.14       0.0
P3121     24    18.14       0.0
C2        24    18.05       5.7
Cc        16    17.99       8.1
Cc        16    17.99       8.1
Ama2      16    18.76       8.8
Ama2      16    18.76       8.8
P1        32    17.86       9.4
I-42m      8    17.69       9.8
I-42m      8    17.69       9.8
Pmn21     16    18.28      10.1
Pmn21     16    18.27      10.1

The lowest of them:
P3121; a 5.858, b 5.858, c 14.650, α 90.0, β 90.0, γ 120.0
Cs 3b 0.405 0.405 0.500
Na 6c 0.341 0.408 0.747
Nb 3a 0.720 0.000 0.333
O 6c 0.753 0.702 0.329
O 6c 0.970 0.521 0.564
Cs has 8 O at 3.01–3.17 Å; Na has 4 O at 2.32–2.38 Å; Nb has 4 O at 1.85 Å.

The lowest states of the two searches for Cs5NaNb2O8, in the potential:
group  atoms  Å³/atom  meV/atom
C2/m      32    22.19       0.0
P-1       32    22.19       0.0
P-1       32    22.19       0.0
P-1       32    22.20       0.0
P-1       32    22.19       0.0
P2/c      32    22.20       0.1
P-1       32    22.13       2.2
C2        48    22.40       6.2
R3m       32    23.04      10.0
Cm        32    23.05      10.0
P1        32    23.12      16.9
P1        32    23.07      18.2

The lowest of them:
C2/m; a 12.315, b 12.438, c 9.277, α 90.0, β 91.9, γ 90.0
Cs 4i 0.493 0.000 0.747
Cs 8j 0.254 0.757 0.750
Cs 4i 0.800 0.000 0.520
Cs 4g 0.500 0.296 0.000
Na 4i 0.985 0.000 0.244
Nb 4h 0.500 0.244 0.500
Nb 4i 0.743 0.000 0.000
O 4i 0.802 0.000 0.187
O 8j 0.621 0.157 0.504
O 8j 0.499 0.330 0.336
O 8j 0.344 0.880 0.024
O 4i 0.853 0.000 0.869
Cs has 6 to 9 O at 2.93–3.71 Å; Na has 4 O at 2.29–2.30 Å; Nb has 4 O at 1.85–1.86 Å.

The lowest states of the two searches for Cs3VO4, in the potential:
group  atoms  Å³/atom  meV/atom
Pnma      32    22.41       0.0
Pnma      32    22.41       0.0
Pnma      32    22.06       0.2
Pnma      32    22.06       0.2
C2/c      32    22.47       2.3
P21/m     16    22.53       3.6
P21/m     16    22.53       3.6
P-1       48    22.55       4.5
P-1       48    22.45       4.8
P-1       48    22.45       4.8
P21/m     48    22.40       5.2
Pbcm      32    22.36       6.2

The lowest of them:
Pnma; a 8.360, b 9.160, c 9.366, α 90.0, β 90.0, γ 90.0
Cs 4c 0.828 0.750 0.511
Cs 8d 0.533 0.982 0.281
V 4c 0.270 0.750 0.479
O 8d 0.176 0.595 0.538
O 4c 0.731 0.250 0.706
O 4c 0.467 0.750 0.536
Cs has 6 or 7 O at 2.90–3.29 Å; V has 4 O at 1.72–1.73 Å.

The lowest states of the two searches for Cs5NaV2O8, in the potential:
group  atoms  Å³/atom  meV/atom
Ibam      32    20.45       0.0
Ibam      32    20.45       0.0
P-1       32    20.89      12.3
Fmm2      32    20.67      13.0
Cm        32    20.67      13.0
P1        64    20.87      13.7
P-1       64    20.89      13.8
P-1       32    20.96      14.1
P21       32    21.82      14.3
P1        32    21.39      20.4
Cm        32    21.21      21.2
P1        32    21.24      21.4

The lowest of them:
Ibam; a 8.432, b 16.830, c 9.222, α 90.0, β 90.0, γ 90.0
Cs 8g 0.000 0.755 0.750
Cs 4a 0.000 0.000 0.250
Cs 8j 0.303 0.900 0.000
Na 4b 0.500 0.000 0.750
V 8j 0.245 0.871 0.500
O 8j 0.955 0.891 0.000
O 16k 0.330 0.911 0.346
O 8j 0.770 0.730 0.500
Cs has 8 O at 2.93–3.48 Å; Na has 4 O at 2.26 Å; V has 4 O at 1.71–1.73 Å.

The lowest states of the two searches for Cs2NaPO4, in the potential:
group  atoms  Å³/atom  meV/atom
P21/m     16    17.62       0.0
P21/m     16    17.63       0.0
P-1       48    17.66       4.4
C2/c      32    17.67       6.2
C2/c      32    17.67       6.2
P21       16    18.86      21.2
P21       16    18.86      21.2
P-1       16    18.44      26.4
P21       48    18.68      27.8
P21       48    18.68      27.8
P1        48    17.90      28.4
P1        32    17.91      29.9

The lowest of them:
P21/m; a 5.871, b 5.966, c 8.057, α 90.0, β 92.2, γ 90.0
Cs 2e 0.660 0.750 0.691
Cs 2e 0.202 0.750 0.994
Na 2e 0.140 0.750 0.478
P 2e 0.289 0.250 0.735
O 4f 0.841 0.960 0.332
O 2e 0.701 0.750 0.074
O 2e 0.466 0.750 0.330
Cs has 7 or 10 O at 2.98–3.41 Å; Na has 5 O at 2.29–2.42 Å; P has 4 O at 1.54–1.55 Å.

The lowest states of the two searches for Cs5NaP2O8, in the potential:
group    atoms  Å³/atom  meV/atom
P42/mcm     32    19.19       0.0
P42/mcm     32    19.19       0.0
P1          32    19.36       4.7
P21         32    20.36       8.4
Pc          32    20.47      10.9
P-1         32    19.75      12.2
P21/m       32    19.93      13.4
P21/m       32    20.60      14.7
P-1         32    19.71      14.8
P1          32    19.70      16.6
C2          32    19.75      16.8
P1          32    19.63      19.1

The lowest of them:
P42/mcm; a 8.177, b 8.177, c 9.184, α 90.0, β 90.0, γ 90.0
Cs 4e 0.500 0.000 0.250
Cs 2b 0.000 0.000 0.750
Cs 4j 0.298 0.298 0.500
Na 2d 0.500 0.500 0.750
P 4i 0.752 0.248 0.500
O 8o 0.326 0.326 0.862
O 8n 0.722 0.938 0.000
Cs has 8 or 12 O at 2.94–3.91 Å; Na has 4 O at 2.26 Å; P has 4 O at 1.54–1.55 Å.

The lowest states of the two searches for Cs5NaAs2O8, in the potential:
group  atoms  Å³/atom  meV/atom
Ibam      32    20.38       0.0
P-1       32    21.00      11.8
P-1       32    21.00      11.8
Cm        32    20.68      15.0
P1        64    21.10      17.2
R3m       32    21.30      19.7
P-1       64    21.51      20.7
P-1       64    21.45      20.9
P-1       32    21.64      23.8
P21       32    21.10      24.4
Cm        32    21.18      25.1
P1        32    21.39      25.7

The lowest of them:
Ibam; a 8.399, b 16.868, c 9.205, α 90.0, β 90.0, γ 90.0
Cs 4b 0.500 0.000 0.750
Cs 8g 0.000 0.742 0.750
Cs 8j 0.799 0.897 0.500
Na 4a 0.000 0.000 0.250
As 8j 0.254 0.872 0.500
O 16k 0.669 0.588 0.650
O 8j 0.451 0.891 0.500
O 8j 0.228 0.772 0.500
Cs has 6 or 8 O at 2.92–3.41 Å; Na has 4 O at 2.25 Å; As has 4 O at 1.69–1.70 Å.
